# A search for the first reaction for S9: VCo5F20

Its self-consistent runs, the preliminary ones and those for corrections included. Energies and band edges depend on the cutoff and k-points, and different programs and functionals share no zero
| Program | Functional | Cutoff (eV) | Cell | Å³/atom | k-points | Energy (eV) | Pressure (GPa) | Largest force (eV/Å) |
| --- | --- | --- | --- | --- | --- | --- | --- | --- |
| VASP | r2scan+rvv10 (spin) | 500 | Co2F6 | 10.287 | 13 | −61.10685 |  | 0.7741 |
| VASP | r2scan+rvv10 (spin) | 600 | Co2F6 | 11.210 | 16 | −61.63579 | 0.142 | 0.0008 |
| VASP | r2scan+rvv10 | 500 | Co2F6 | 11.210 | 24 | −61.06264 |  | 0.6143 |
| VASP | r2scan+rvv10 (spin) | 500 | Co2F6 | 11.210 | 24 | −61.56813 |  | 0.0113 |
| VASP | r2scan+rvv10 (spin) | 500 | Co2F6 | 11.210 | 24 | −61.91946 |  | 0.1611 |
| VASP | r2scan+rvv10 (spin) | 500 | Co4F12 | 11.210 | 36 | −123.59545 |  | 0.3190 |
| VASP | r2scan+rvv10 (spin) | 500 | Co2F6 | 11.210 | 28 | −61.56784 |  | 0.0105 |
| VASP | r2scan+rvv10 (spin) | 500 | Co4F12 | 11.210 | 12 | −123.51004 |  | 0.1701 |
| VASP | r2scan+rvv10 (spin) | 500 | Co4F12 | 11.210 | 36 | −123.82181 |  | 0.6483 |
| VASP | r2scan+rvv10 (spin) | 500 | Co4F12 | 11.210 | 31 | −123.52219 |  | 0.2029 |
| VASP | r2scan+rvv10 (spin) | 600 | Co4F12 | 11.358 | 12 | −124.18836 | −0.048 | 0.0091 |
| VASP | r2scan+rvv10 (spin) | 500 | V8F40 | 13.393 | 5 | −380.37592 |  | 0.5050 |
| VASP | r2scan+rvv10 | 600 | V8F40 | 12.939 | 4 | −380.45086 | −0.016 | 0.0165 |
| VASP | r2scan+rvv10 | 600 | V8F40 | 12.939 | 15 | −380.45245 | −0.009 | 0.0163 |
| VASP | r2scan+rvv10 | 600 | F1H1 | 975.000 | 1 | −9.02222 | 0.001 | 0.0003 |
| VASP | r2scan+rvv10 | 600 | F1H1 | 975.000 | 1 | −9.02222 | 0.001 | 0.0004 |
| VASP | r2scan+rvv10 (spin) | 500 | F2H2 | 8.729 | 34 | −19.13009 |  | 0.0816 |
| VASP | r2scan+rvv10 | 600 | F2H2 | 8.233 | 24 | −19.13858 | 0.002 | 0.0064 |
| VASP | r2scan+rvv10 | 600 | F2H2 | 8.233 | 111 | −19.13857 | −0.187 | 0.0071 |
| VASP | r2scan+rvv10 (spin) | 500 | H2F2 | 8.639 | 32 | −18.93168 |  | 0.0979 |
| VASP | r2scan+rvv10 | 600 | H2F2 | 8.306 | 26 | −18.95907 | −0.050 | 0.0143 |
| VASP | r2scan+rvv10 | 600 | H2F2 | 8.297 | 26 | −18.95912 | −0.020 | 0.0029 |
| VASP | r2scan+rvv10 | 600 | H2F2 | 8.297 | 117 | −18.95915 | −0.187 | 0.0029 |
| VASP | r2scan+rvv10 (spin) | 500 | H2F2 | 9.054 | 32 | −18.94244 |  | 0.0655 |
| VASP | r2scan+rvv10 | 600 | H2F2 | 8.271 | 26 | −18.95909 | 0.004 | 0.0004 |
| VASP | r2scan+rvv10 | 600 | H2F2 | 8.287 | 26 | −18.95884 | −0.005 | 0.0007 |
| VASP | r2scan+rvv10 | 600 | H2F2 | 8.287 | 117 | −18.95887 | −0.186 | 0.0006 |
| VASP | r2scan+rvv10 (spin) | 500 | Co2F8 | 12.191 | 20 | −68.61021 |  | 0.0582 |
| VASP | r2scan+rvv10 (spin) | 600 | Co2F8 | 11.446 | 20 | −68.71592 | 0.110 | 0.0157 |
| VASP | r2scan+rvv10 (spin) | 600 | Co2F8 | 11.446 | 66 | −68.71652 | −0.074 | 0.0156 |
| VASP | r2scan+rvv10 | 500 | Co2F8 | 11.446 | 26 | −66.61603 |  | 1.1257 |
| VASP | r2scan+rvv10 (spin) | 500 | Co2F8 | 11.446 | 26 | −68.64675 |  | 0.0201 |
| VASP | r2scan+rvv10 (spin) | 500 | Co2F8 | 11.446 | 26 | −68.59554 |  | 0.1501 |
| VASP | r2scan+rvv10 (spin) | 500 | Co4F16 | 11.446 | 15 | −137.29232 |  | 0.0264 |
| VASP | r2scan+rvv10 (spin) | 500 | Co2F8 | 11.446 | 28 | −68.64546 |  | 0.0208 |
| VASP | r2scan+rvv10 (spin) | 500 | Co4F16 | 11.446 | 23 | −137.24555 |  | 0.1409 |
| VASP | r2scan+rvv10 (spin) | 500 | Co2F8 | 11.446 | 32 | −68.64723 |  | 0.0272 |
| VASP | r2scan+rvv10 (spin) | 500 | Co4F16 | 11.446 | 21 | −137.23918 |  | 0.1356 |
| VASP | r2scan+rvv10 (spin) | 500 | Co2F8 | 11.446 | 28 | −68.64786 |  | 0.0267 |
| VASP | r2scan+rvv10 | 600 | Co2F8 | 10.380 | 20 | −67.46765 | 0.023 | 0.0100 |
| VASP | r2scan+rvv10 | 600 | Co2F8 | 10.382 | 26 | −67.46513 | −0.033 | 0.0073 |
| VASP | r2scan+rvv10 (spin) | 600 | Co2F8 | 11.446 | 63 | −68.71644 | −0.093 | 0.0160 |
| VASP | r2scan+rvv10 | 600 | Co2F8 | 10.382 | 136 | −67.46700 | −0.207 | 0.0087 |
